# A pull to the peak of the stress for F3-1: Lu9Nb2Tl

Its self-consistent runs, the preliminary ones and those for corrections included. Energies and band edges depend on the cutoff and k-points, and different programs and functionals share no zero
| Program | Functional | Cutoff (eV) | Cell | Å³/atom | k-points | Energy (eV) | Pressure (GPa) | Largest force (eV/Å) |
| --- | --- | --- | --- | --- | --- | --- | --- | --- |
| Our DFT code | r2scan+rvv10 | 500 | Lu36Nb8Tl4 | 25.777 | 20 | −612991.71268 | −0.001 | 0.0022 |
| Our DFT code | r2scan+rvv10 | 500 | Lu36Nb8Tl4 | 25.777 | 35 | −612991.72547 | 0.004 | 0.0373 |
| Our DFT code | r2scan+rvv10 | 500 | Lu36Nb8Tl4 | 25.889 | 41 | −612991.68214 | −0.189 | 0.0011 |
| Our DFT code | r2scan+rvv10 | 500 | Lu36Nb8Tl4 | 26.154 | 41 | −612991.66425 | −0.706 | 0.0017 |
| Our DFT code | r2scan+rvv10 | 500 | Lu36Nb8Tl4 | 26.143 | 41 | −612991.64441 | −0.719 | 0.0002 |
| Our DFT code | r2scan+rvv10 | 500 | Lu36Nb8Tl4 | 25.887 | 41 | −612991.66871 | −0.193 | 0.0009 |
| Our DFT code | r2scan+rvv10 | 500 | Lu36Nb8Tl4 | 25.911 | 41 | −612991.68810 | −0.222 | 0.0008 |
| Our DFT code | r2scan+rvv10 | 500 | Lu36Nb8Tl4 | 26.296 | 41 | −612991.31881 | −0.925 | 0.0009 |
| Our DFT code | r2scan+rvv10 | 500 | Lu36Nb8Tl4 | 26.261 | 41 | −612991.31951 | −0.856 | 0.0012 |
| Our DFT code | r2scan+rvv10 | 500 | Lu36Nb8Tl4 | 26.684 | 41 | −612990.24702 | −1.575 | 0.0003 |
| Our DFT code | r2scan+rvv10 | 500 | Lu36Nb8Tl4 | 26.630 | 41 | −612990.24934 | −1.472 | 0.0005 |
| Our DFT code | r2scan+rvv10 | 500 | Lu36Nb8Tl4 | 26.944 | 41 | −612988.86524 | −1.889 | 0.0046 |
| Our DFT code | r2scan+rvv10 | 500 | Lu36Nb8Tl4 | 26.780 | 41 | −612988.89632 | −1.598 | 0.0098 |
| Our DFT code | r2scan+rvv10 | 500 | Lu36Nb8Tl4 | 26.751 | 41 | −612988.89759 | −1.539 | 0.0062 |
| Our DFT code | r2scan+rvv10 | 500 | Lu36Nb8Tl4 | 26.779 | 41 | −612987.65126 | −1.696 | 0.0055 |
| Our DFT code | r2scan+rvv10 | 500 | Lu36Nb8Tl4 | 26.652 | 41 | −612987.66446 | −1.421 | 0.0024 |
| Our DFT code | r2scan+rvv10 | 500 | Lu36Nb8Tl4 | 26.622 | 41 | −612987.66488 | −1.372 | 0.0097 |
| Our DFT code | r2scan+rvv10 | 500 | Lu36Nb8Tl4 | 26.702 | 41 | −612989.57306 | −1.523 | 0.0086 |
| Our DFT code | r2scan+rvv10 | 500 | Lu36Nb8Tl4 | 26.723 | 41 | −612989.57322 | −1.573 | 0.0082 |
| Our DFT code | r2scan+rvv10 | 500 | Lu36Nb8Tl4 | 26.698 | 41 | −612988.25857 | −1.447 | 0.0081 |
| Our DFT code | r2scan+rvv10 | 500 | Lu36Nb8Tl4 | 26.708 | 41 | −612988.25886 | −1.470 | 0.0096 |
| Our DFT code | r2scan+rvv10 | 500 | Lu36Nb8Tl4 | 26.679 | 41 | −612989.91607 | −1.526 | 0.0012 |
